# Phonons of TeI4 in DFT: Mg3TeI10

Calculated with VASP (r²SCAN+rVV10) and phonopy.

## The displacements

| Run | Atom | Displacement (Å) | Energy above the undisplaced cell (meV) | Restoring force over displacement (eV/Å²) | Electronic steps |
| --- | --- | --- | --- | --- | --- |
| 1 | Te 1 | −0.0200 0.0000 0.0000 | 1.59 | 7.684 | 22 |
| 2 | Te 1 | 0.0000 0.0000 −0.0200 | 1.49 | 7.064 | 22 |
| 3 | Te 1 | 0.0000 −0.0200 0.0000 | 1.47 | 7.613 | 22 |
| 4 | Te 3 | −0.0126 −0.0156 0.0000 | 1.43 | 7.638 | 22 |
| 5 | Te 3 | 0.0000 0.0000 −0.0200 | 1.40 | 7.426 | 22 |
| 6 | Te 4 | −0.0126 −0.0156 0.0000 | 1.77 | 8.106 | 22 |
| 7 | Te 4 | 0.0000 0.0000 −0.0200 | 1.41 | 7.312 | 22 |
| 8 | I 17 | −0.0200 0.0000 0.0000 | 0.59 | 3.272 | 22 |
| 9 | I 17 | 0.0000 0.0000 −0.0200 | 0.40 | 2.392 | 22 |
| 10 | I 17 | 0.0000 −0.0200 0.0000 | 0.80 | 3.654 | 22 |
| 11 | I 18 | −0.0200 0.0000 0.0000 | 0.54 | 3.172 | 22 |
| 12 | I 18 | 0.0000 0.0000 −0.0200 | 0.59 | 3.327 | 22 |
| 13 | I 18 | 0.0000 −0.0200 0.0000 | 0.36 | 1.877 | 22 |
| 14 | I 20 | −0.0200 0.0000 0.0000 | 0.72 | 3.228 | 22 |
| 15 | I 20 | 0.0000 0.0000 −0.0200 | 0.44 | 2.041 | 22 |
| 16 | I 20 | 0.0000 −0.0200 0.0000 | 0.79 | 3.537 | 22 |
| 17 | I 21 | −0.0200 0.0000 0.0000 | 0.66 | 3.162 | 22 |
| 18 | I 21 | 0.0000 0.0000 −0.0200 | 0.63 | 2.946 | 22 |
| 19 | I 21 | 0.0000 −0.0200 0.0000 | 0.39 | 1.924 | 22 |
| 20 | I 23 | −0.0200 0.0000 0.0000 | 0.60 | 2.682 | 22 |
| 21 | I 23 | 0.0000 0.0000 −0.0200 | 0.39 | 2.025 | 22 |
| 22 | I 23 | 0.0000 −0.0200 0.0000 | 1.03 | 4.528 | 22 |
| 23 | I 25 | −0.0200 0.0000 0.0000 | 0.48 | 2.966 | 22 |
| 24 | I 25 | 0.0000 0.0000 −0.0200 | 0.28 | 1.672 | 22 |
| 25 | I 25 | 0.0000 −0.0200 0.0000 | 0.78 | 3.447 | 22 |
| 26 | I 26 | −0.0126 −0.0156 0.0000 | 0.41 | 2.201 | 22 |
| 27 | I 26 | 0.0000 0.0000 −0.0200 | 1.00 | 4.534 | 22 |
| 28 | I 27 | −0.0126 −0.0156 0.0000 | 0.58 | 2.814 | 22 |
| 29 | I 27 | 0.0000 0.0000 −0.0200 | 0.49 | 2.504 | 22 |
| 30 | I 38 | −0.0126 −0.0156 0.0000 | 0.38 | 2.021 | 22 |
| 31 | I 38 | 0.0000 0.0000 −0.0200 | 0.85 | 4.535 | 22 |
| 32 | I 41 | −0.0126 −0.0156 0.0000 | 0.59 | 2.565 | 22 |
| 33 | I 41 | 0.0000 0.0000 −0.0200 | 0.50 | 2.397 | 22 |
| 34 | Te 1 | 0.0200 0.0000 0.0000 | 1.49 | 7.707 | 22 |
| 35 | Te 1 | 0.0000 0.0000 0.0200 | 1.33 | 7.079 | 21 |
| 36 | Te 1 | 0.0000 0.0200 0.0000 | 1.55 | 7.510 | 22 |
| 37 | Te 3 | 0.0126 0.0156 0.0000 | 1.57 | 7.430 | 21 |
| 38 | Te 3 | 0.0000 0.0000 0.0200 | 1.55 | 7.349 | 22 |
| 39 | Te 4 | 0.0126 0.0156 0.0000 | 1.52 | 8.392 | 22 |
| 40 | Te 4 | 0.0000 0.0000 0.0200 | 1.50 | 7.256 | 22 |
| 41 | I 17 | 0.0200 0.0000 0.0000 | 0.69 | 3.171 | 22 |
| 42 | I 17 | 0.0000 0.0000 0.0200 | 0.55 | 2.383 | 22 |
| 43 | I 17 | 0.0000 0.0200 0.0000 | 0.68 | 3.758 | 22 |
| 44 | I 18 | 0.0200 0.0000 0.0000 | 0.72 | 3.106 | 22 |
| 45 | I 18 | 0.0000 0.0000 0.0200 | 0.71 | 3.198 | 22 |
| 46 | I 18 | 0.0000 0.0200 0.0000 | 0.39 | 1.890 | 22 |
| 47 | I 20 | 0.0200 0.0000 0.0000 | 0.59 | 3.320 | 22 |
| 48 | I 20 | 0.0000 0.0000 0.0200 | 0.38 | 2.060 | 22 |
| 49 | I 20 | 0.0000 0.0200 0.0000 | 0.65 | 3.681 | 22 |
| 50 | I 21 | 0.0200 0.0000 0.0000 | 0.62 | 3.237 | 22 |
| 51 | I 21 | 0.0000 0.0000 0.0200 | 0.57 | 3.050 | 22 |
| 52 | I 21 | 0.0000 0.0200 0.0000 | 0.39 | 1.970 | 22 |
| 53 | I 23 | 0.0200 0.0000 0.0000 | 0.48 | 2.743 | 22 |
| 54 | I 23 | 0.0000 0.0000 0.0200 | 0.42 | 2.033 | 22 |
| 55 | I 23 | 0.0000 0.0200 0.0000 | 0.81 | 4.697 | 22 |
| 56 | I 25 | 0.0200 0.0000 0.0000 | 0.69 | 2.887 | 22 |
| 57 | I 25 | 0.0000 0.0000 0.0200 | 0.38 | 1.669 | 22 |
| 58 | I 25 | 0.0000 0.0200 0.0000 | 0.63 | 3.623 | 22 |
| 59 | I 26 | 0.0126 0.0156 0.0000 | 0.46 | 2.186 | 22 |
| 60 | I 26 | 0.0000 0.0000 0.0200 | 0.84 | 4.708 | 22 |
| 61 | I 27 | 0.0126 0.0156 0.0000 | 0.57 | 2.926 | 22 |
| 62 | I 27 | 0.0000 0.0000 0.0200 | 0.52 | 2.543 | 22 |
| 63 | I 38 | 0.0126 0.0156 0.0000 | 0.43 | 2.002 | 22 |
| 64 | I 38 | 0.0000 0.0000 0.0200 | 0.93 | 4.374 | 22 |
| 65 | I 41 | 0.0126 0.0156 0.0000 | 0.46 | 2.677 | 22 |
| 66 | I 41 | 0.0000 0.0000 0.0200 | 0.47 | 2.456 | 22 |

## The run that the report quotes

```
DAV:  16    -0.197223623914E+04    0.98212E-02   -0.16155E-02   752   0.234E-01    0.207E+00
DAV:  17    -0.197223652117E+04   -0.28203E-03   -0.10379E-02   736   0.120E-01    0.749E-01
DAV:  18    -0.197223648874E+04    0.32433E-04   -0.41682E-04   888   0.312E-02    0.414E-01
DAV:  19    -0.197223644625E+04    0.42485E-04   -0.91408E-05   752   0.133E-02    0.239E-01
DAV:  20    -0.197223641516E+04    0.31095E-04   -0.75473E-05   776   0.144E-02    0.471E-02
DAV:  21    -0.197223641312E+04    0.20346E-05   -0.51168E-05   768   0.874E-03    0.105E-01
DAV:  22    -0.197223641141E+04    0.17162E-05   -0.30355E-06   384   0.294E-03
   1 F= -.19722364E+04 E0= -.19722364E+04  d E =-.484221E-18
```

```
  FREE ENERGIE OF THE ION-ELECTRON SYSTEM (eV)
  ---------------------------------------------------
  free  energy   TOTEN  =     -1972.23641141 eV

  energy  without entropy=    -1972.23641141  energy(sigma->0) =    -1972.23641141
 POSITION                                       TOTAL-FORCE (eV/Angst)
 -----------------------------------------------------------------------------------
     -4.87762     -6.61297     -2.46634        -0.151229      0.004412     -0.011249
     -4.89762     -1.84092     -2.46634        -0.013557      0.001444     -0.004713
     -4.92388     -4.22695     -6.43395        -0.027748      0.015418     -0.002203
    -11.68170     -4.22695     -8.79661         0.011502      0.000324      0.000247
     -1.93629    -15.06686     -9.78911        -0.001525     -0.001017      0.004202
     -1.98613    -12.68084     -5.84893        -0.009478     -0.000183     -0.000061
     -1.91004    -12.68084    -13.75672         0.006930     -0.003658      0.000002
     -4.84779     -4.22695    -13.17171        -0.010347     -0.013784     -0.000248
     -8.77021    -10.29481    -12.17921        -0.000636      0.001376     -0.004992
     -8.77021    -15.06686    -12.17921        -0.003495      0.001071     -0.003740
    -11.73154     -6.61297     -4.85643         0.008810      0.001143     -0.001955
     -8.82004    -12.68084     -1.47384        -0.009295      0.001743     -0.000546
    -11.73154     -1.84092     -4.85643         0.003606      0.000726     -0.004010
    -11.75779     -4.22695     -0.88882        -0.000921     -0.000305      0.001310
     -1.93629    -10.29481     -9.78911        -0.000397     -0.000716      0.005252
     -8.74395    -12.68084     -8.21160         0.006804      0.002835      0.001419
     -3.13369     -8.41855     -1.29549         0.045969     -0.037566      0.021899
     -0.17925    -14.88299     -7.42444        -0.004238     -0.000920     -0.003929
     -9.96761     -0.03534     -6.02729        -0.001915     -0.002690      0.003441
     -6.55274     -8.52871     -3.63708         0.045296      0.039726      0.021748
     -3.65877    -14.87298    -12.24793         0.001710      0.001109      0.000910
    -10.53414     -8.48923    -13.35006         0.002267     -0.002976      0.003510
     -3.56588    -14.73041     -4.83556         0.002773      0.005422     -0.000524
     -7.11509     -8.37907    -11.00847        -0.003336     -0.004549     -0.001044
     -7.14184    -14.76054     -7.16875        -0.004395      0.003109     -0.001964
     -3.08678     -4.22695     -8.51672         0.001795     -0.000852      0.001644
     -3.72022    -12.68084     -8.55959         0.002051      0.000503     -0.000614
    -13.48858     -6.42910     -7.22110         0.002468     -0.000820      0.001455
    -13.38666     -8.52871     -3.68570         0.001883      0.001515     -0.001154
     -6.52599     -6.30665     -7.47680         0.006431      0.004722      0.002709
     -0.17925    -10.47868     -7.42444        -0.005065      0.000393     -0.004043
     -7.11509     -0.07482    -11.00847        -0.002097      0.003061     -0.001291
     -0.30792    -14.76054     -0.15403        -0.004854      0.005228      0.002975
    -10.39980    -14.73041     -2.48721         0.002331      0.004391      0.000390
     -3.26803     -6.27652    -12.15834        -0.001202      0.004228     -0.000259
     -3.17515     -2.03480     -4.92515        -0.000708     -0.000655      0.000980
     -3.70022    -16.87244     -8.61826         0.002034      0.002688     -0.003482
     -0.06712    -12.68084     -3.83003        -0.000965     -0.000105     -0.001665
    -10.49268    -10.48869     -9.72040         0.001286     -0.000852     -0.000744
     -7.01317    -14.88299    -14.54388        -0.004622     -0.000567      0.003238
    -13.53613     -4.22695     -3.56906         0.005858      0.000185      0.000253
    -10.00906     -2.03480     -2.39762        -0.002395     -0.001094     -0.001453
     -6.70221     -4.22695     -3.75371         0.025343     -0.004073      0.001367
     -6.65466     -2.02479     -0.10167         0.005714      0.000636     -0.003913
    -10.55413    -12.68084    -13.40873         0.002242     -0.000597      0.000985
     -9.92070     -4.22695    -13.45160        -0.002444     -0.000251     -0.005251
    -13.48858     -2.02479     -7.22110         0.004479      0.000460      0.003026
     -6.52599     -2.14724     -7.47680         0.009106     -0.009133      0.005323
     -6.96562    -12.68084    -10.89184        -0.006621     -0.000405      0.000581
     -3.74713    -12.68084     -1.19395         0.000038      0.000980      0.002598
     -6.90104    -12.68084     -3.49274        -0.002122     -0.001104      0.002607
    -13.60071     -4.22695    -10.81552         0.001361      0.000125      0.001342
     -6.55274    -16.83297     -3.63708         0.005441     -0.006224      0.003280
    -10.58105    -12.68084     -6.12882         0.001014     -0.000013     -0.003499
    -10.39980    -10.63126     -2.48721         0.003256     -0.005477      0.000977
     -6.76679     -4.22695    -11.15280         0.004216      0.000875     -0.003906
    -10.10195     -6.27652     -9.80998        -0.002556      0.004947      0.000652
    -13.35991     -6.30665    -14.49152         0.004139      0.002770     -0.001197
    -10.10195     -2.17737     -9.80998        -0.002568     -0.005053      0.000703
     -3.13369     -0.03534     -1.29549         0.000274     -0.001461     -0.001807
    -10.49268    -14.87298     -9.72040         0.001227     -0.000242     -0.002288
    -10.00906     -6.41909     -2.39762        -0.001950      0.001111     -0.002572
     -7.14184    -10.60113     -7.16875        -0.006323     -0.004966     -0.001512
     -3.70022     -8.48923     -8.61826         0.000838     -0.001749     -0.003115
     -3.56588    -10.63126     -4.83556        -0.002572     -0.003951     -0.000086
     -3.17515     -6.41909     -4.92515         0.026803     -0.008283     -0.013073
    -10.53414    -16.87244    -13.35006         0.002030      0.002352      0.003229
     -7.01317    -10.47868    -14.54388        -0.006530      0.000744      0.003200
     -0.28117     -0.07482    -10.95985        -0.002209      0.004686      0.001990
     -6.65466     -6.42910     -0.10167         0.035263      0.007530     -0.020972
     -3.65877    -10.48869    -12.24793         0.000134     -0.000230      0.000865
     -9.94761     -4.22695     -6.08596        -0.002979     -0.000772      0.001000
     -0.28117     -8.37907    -10.95985        -0.002358     -0.003761      0.001462
     -9.96761     -8.41855     -6.02729        -0.002764      0.003172      0.004368
    -13.38666    -16.83297     -3.68570         0.002322     -0.003654     -0.001517
     -0.30792    -10.60113     -0.15403        -0.003896     -0.003435      0.002316
     -3.26803     -2.17737    -12.15834         0.000895     -0.001148      0.001628
     -3.11370     -4.22695     -1.23682         0.018060      0.004607      0.002170
    -13.35991     -2.14724    -14.49152         0.002995     -0.002855     -0.001918
     -0.13170    -12.68084    -11.07649        -0.006686      0.000381     -0.000742
 -----------------------------------------------------------------------------------
    total drift:                                0.000160     -0.000059     -0.000008
```

## Frequencies at the wave vectors that the supercell holds, in THz

Further known sources of error: the phonons' missing dipole–dipole term.
